# A pull to the peak of the stress for F1-1: Sr2SnB12O21

Its self-consistent runs. A gap that is reported also takes in k-points off these meshes
| Program | Functional | Cutoff (eV) | Cell | Å³/atom | k-points | Energy (eV) | Band edges on its mesh (eV) | Pressure (GPa) | Largest force (eV/Å) |
| --- | --- | --- | --- | --- | --- | --- | --- | --- | --- |
| Our DFT code | r2scan+rvv10 | 500 | Sr2Sn1B12O21 | 8.454 | 37 | −26997.41102 | 8.0109 13.0669 | −0.658 | 0.0012 |
| Our DFT code | r2scan+rvv10 | 500 | Sr2Sn1B12O21 | 8.539 | 37 | −26997.38272 | 7.8508 12.8657 | −2.548 | 0.0005 |
| Our DFT code | r2scan+rvv10 | 500 | Sr2Sn1B12O21 | 8.539 | 37 | −26997.38962 | 7.8264 12.9101 | −2.160 | 0.0022 |
| Our DFT code | r2scan+rvv10 | 500 | Sr2Sn1B12O21 | 8.454 | 37 | −26997.38985 | 8.0229 13.0855 | −0.702 | 0.0010 |
| Our DFT code | r2scan+rvv10 | 500 | Sr2Sn1B12O21 | 8.454 | 37 | −26997.38116 | 8.0144 13.0596 | −0.818 | 0.0016 |
| Our DFT code | r2scan+rvv10 | 500 | Sr2Sn1B12O21 | 8.454 | 37 | −26997.38333 | 8.0185 13.0457 | −0.477 | 0.0006 |
| Our DFT code | r2scan+rvv10 | 500 | Sr2Sn1B12O21 | 8.478 | 37 | −26997.41340 | 7.9608 13.0197 | −1.119 | 0.0007 |
| Our DFT code | r2scan+rvv10 | 500 | Sr2Sn1B12O21 | 8.655 | 37 | −26996.98849 | 7.6810 12.6831 | −3.473 | 0.0101 |
| Our DFT code | r2scan+rvv10 | 500 | Sr2Sn1B12O21 | 8.673 | 37 | −26996.99159 | 7.6479 12.6424 | −3.732 | 0.0069 |
| Our DFT code | r2scan+rvv10 | 500 | Sr2Sn1B12O21 | 8.927 | 37 | −26996.10670 | 7.3146 12.2809 | −3.004 | 0.0032 |
| Our DFT code | r2scan+rvv10 | 500 | Sr2Sn1B12O21 | 8.986 | 37 | −26996.20653 | 7.2070 12.2001 | −3.013 | 0.0087 |
| Our DFT code | r2scan+rvv10 | 500 | Sr2Sn1B12O21 | 9.021 | 37 | −26996.22502 | 7.1494 12.1478 | −3.058 | 0.0108 |
| Our DFT code | r2scan+rvv10 | 500 | Sr2Sn1B12O21 | 8.575 | 37 | −26997.25776 | 7.7955 12.8177 | −2.564 | 0.0096 |
| Our DFT code | r2scan+rvv10 | 500 | Sr2Sn1B12O21 | 8.847 | 37 | −26996.58717 | 7.5507 12.4642 | −3.702 | 0.0034 |
| Our DFT code | r2scan+rvv10 | 500 | Sr2Sn1B12O21 | 8.845 | 37 | −26996.58817 | 7.5572 12.4681 | −3.749 | 0.0060 |
| Our DFT code | r2scan+rvv10 | 500 | Sr2Sn1B12O21 | 8.844 | 37 | −26996.58813 | 7.5593 12.4693 | −3.765 | 0.0031 |
| Our DFT code | r2scan+rvv10 | 500 | Sr2Sn1B12O21 | 8.932 | 37 | −26996.38715 | 7.3087 12.2993 | −3.017 | 0.0124 |
| Our DFT code | r2scan+rvv10 | 500 | Sr2Sn1B12O21 | 8.939 | 37 | −26996.38991 | 7.2928 12.2889 | −2.904 | 0.0066 |
